# Thermal expansion and heat capacity: NaB4SbF16, polymorph F1

The nominal charges in NaB4SbF16 are Na +1, B +3, Sb +3 and F -1.

Thermal expansion and heat capacity of polymorph F1, from harmonic phonons in the learned potential
Polymorph F1's values are those of ordering F1-1 (P1, 44 atoms) alone. It stands for 100% of the weight at 300 K, which is its own and that of any other orderings that weren't calculated and are assigned to it. It is periodic, so disorder among the sites isn't included.
| At 300 K | Value | Error bar | The bar covers |
| --- | --- | --- | --- |
| Volume expansion, first order (10⁻⁶/K) | 139.5 | ±66.2 | supercell, mesh and strain; the two theories |
| Volume expansion, quasi-harmonic over volume (10⁻⁶/K) | 205.7 | ±72.1 | the two theories; the fit's range |
| Grüneisen parameter, αBV/Cv | 0.92 | ±0.44 | supercell, mesh and strain; the two theories |
| Cp (J/(K mol of atoms)) | 18.12 | ±0.67 | supercell, mesh and strain; the expansion's bar |
| Vibrational entropy (J/(K mol of atoms)) | 22.65 | ±0.02 | supercell, mesh and strain |
| Static bulk modulus (GPa) | 15.1 | ±0.1 | supercell, mesh and strain |
| Bulk modulus, quasi-harmonic over volume (GPa) | 10.2 | ±1.0 | the fit's range |
| Cp (J/(g K)) | 0.810 | ±0.030 | supercell, mesh and strain; the expansion's bar |
| Debye temperature of the hot limit, from the mean square frequency (K) | 1073 | not calculated | nothing |

Linear expansion of F1 at 300 K, to first order (10⁻⁶/K)
| Run | Along a | Along b | Along c | Least principal value | Middle | Greatest |
| --- | --- | --- | --- | --- | --- | --- |
| Main | 58.9 | 40.1 | 42.9 | 37.5 | 43.1 | 58.9 |
| Repeated with other settings | 61.4 | 41.7 | 41.7 | 37.8 | 42.8 | 61.4 |

Against temperature
| T (K) | Volume expansion, first order (10⁻⁶/K) | Volume expansion, quasi-harmonic over volume (10⁻⁶/K) | Cp, first order (J/(g K)) | Bulk modulus, quasi-harmonic over volume (GPa) |
| --- | --- | --- | --- | --- |
| 100 | 110.1 | 127.1 | 0.422 | 13.2 |
| 200 | 132.0 | 169.2 | 0.656 | 11.8 |
| 300 | 139.5 | 205.7 | 0.810 | 10.2 |
| 400 | 143.1 | 252.4 | 0.916 | 8.4 |

Sources of the error bar on the first-order volume expansion of F1, added in quadrature
| Source | Arithmetic | Change (10⁻⁶/K) |
| --- | --- | --- |
| supercell, mesh and strain | 141.99 − 139.52 | 2.47 |
| the two theories | 205.71 − 139.52 | 66.19 |

Limits and warnings
No bar covers anharmonicity beyond the quasi-harmonic level or the functional's error.
With the force constants interpolated between the supercell's own wave vectors, F1 has imaginary modes down to 0.39i THz, which are left out of any sum that meets them. At q = (−1/17, −1/17, −1/17) in the conventional cell's reciprocal axes, interpolation gives 0.39i THz, and a supercell that holds that wave vector gives 0.23 THz. So that mode is an artefact of the interpolation. False softness tends to overstate the atoms' thermal motion, and makes other values that hang on the lowest modes less sure.
In F1 51% of the rms force at 300 K isn't harmonic, so its values at that temperature and above are rough.
For Na in F1 42% of the rms force isn't harmonic at 100 K, so that element's motion is rough from there.
No separate long-range electric term is added to the phonons, so the splitting of longitudinal from transverse optical modes is missing at Γ and rough near it.
Values above room temperature assume that the phase survives.

Wall time and hardware
The relaxation and the phonons at rest, under strain and at each volume, with their tests, in the learned potential, for F1 (44 atoms in the cell): 120 s on one H100 and 20 CPU cores, both shared with up to five other calculations.


The route over volume fits a parabola to the phonons' free energy and entropy. On the same volumes, other polynomials give:
| T (K) | Fit | Volume expansion (10⁻⁶/K) | Bulk modulus (GPa) |
| --- | --- | --- | --- |
| 300 | Parabola, as above | 205.7 | 10.2 |
| 300 | Cubic | 245.3 | 8.5 |
| 300 | Quartic | 237.8 | 8.6 |
So these quasi-harmonic values hang on the fit's order, which no bar covers. The higher orders also follow the noise more, so they
  don't replace the parabola's.